# More states and competing phases in DFT: Np5Ge4F28

DFT here is VASP in r²SCAN+rVV10.

S14, as DFT relaxed it:
P1; a 8.284, b 8.353, c 8.559, α 87.6, β 84.6, γ 86.8
Np 0.717 0.002 0.876
Np 0.043 0.006 0.239
Np 0.213 0.128 0.748
Np 0.216 0.504 0.104
Np 0.681 0.491 0.032
Ge 0.727 0.708 0.505
Ge 0.887 0.311 0.528
Ge 0.227 0.648 0.652
Ge 0.516 0.063 0.319
F 0.693 0.881 0.643
F 0.549 0.004 0.104
F 0.708 0.742 0.923
F 0.742 0.185 0.655
F 0.175 0.030 0.994
F 0.578 0.837 0.375
F 0.212 0.667 0.875
F 0.200 0.498 0.348
F 0.252 0.342 0.883
F 0.129 0.756 0.176
F 0.009 0.671 0.653
F 0.339 0.232 0.554
F 0.444 0.641 0.086
F 0.457 0.344 0.115
F 0.893 0.827 0.395
F 0.463 0.052 0.809
F 0.868 0.931 0.079
F 0.956 0.506 0.029
F 0.773 0.230 0.982
F 0.114 0.259 0.187
F 0.971 0.000 0.782
F 0.820 0.146 0.304
F 0.629 0.469 0.802
F 0.713 0.528 0.267
F 0.250 0.883 0.637
F 0.301 0.988 0.310
F 0.043 0.123 0.494
F 0.006 0.320 0.711
Np has 7 or 8 F at 2.06–2.43 Å; Ge has 3 F at 1.80–1.99 Å.

The relaxation of S14 on the coarser k-mesh, printed by the script:
step   energy/eV  volume/Å³  force/(eV/Å)  pressure/GPa  cycles
   1  -671.16484    652.599        0.5965        -2.977      72
   2  -671.29523    639.614        0.6274        -2.625      31
   3  -671.50438     625.16        0.4767        -1.962      31
   4  -671.65053     612.62        0.3372        -1.344      32
   5  -671.65047     612.62        0.3606        -1.331      63
   6  -671.69609    600.439        0.3543         -0.85      32
   7  -671.78111    591.299        0.1714        -0.304      43
   8  -671.80223    584.774        0.2098         0.112      33
   9  -671.80712     586.59        0.1095         0.253      26
  10  -671.81544    585.056        0.0965         0.194      24
  11  -671.81803    583.638        0.2025         0.046      31
  12  -671.82148    586.269        0.1779        -0.279      23
  13  -671.83274    585.942         0.164         0.178      25
  14  -671.84177    586.037        0.1147         0.107      27
  15   -671.8439    586.997        0.1125        -0.044      25
  16  -671.84794    587.205        0.0843        -0.059      25
  17  -671.84951    587.089        0.0571         0.008      21
  18  -671.84982    586.817        0.0393         0.071      13
  19  -671.84972    586.817        0.0408         0.063      87
  20    -671.833    598.623         0.053        -0.477      30
  21  -671.85065    587.327          0.05         0.019      25
  22  -671.85117    588.335        0.0225         0.051      13

VASP's OSZICAR for S14, on the final 3×3×3 k-mesh:
DAV:   9    -0.672097020504E+03    0.23285E+01   -0.33606E+01 21960   0.362E+01    0.382E+01
DAV:  10    -0.670151019679E+03    0.19460E+01   -0.15339E+01 17280   0.131E+01    0.233E+01
DAV:  11    -0.669750513642E+03    0.40051E+00   -0.37590E+00 17620   0.751E+00    0.151E+01
DAV:  12    -0.670262877312E+03   -0.51236E+00   -0.95606E-01 19310   0.457E+00    0.119E+01
DAV:  13    -0.671226514414E+03   -0.96364E+00   -0.96363E-01 20330   0.652E+00    0.796E+00
DAV:  14    -0.671952571531E+03   -0.72606E+00   -0.28030E+00 21960   0.624E+00    0.210E+01
DAV:  15    -0.671929047888E+03    0.23524E-01   -0.27627E-01 17820   0.230E+00    0.183E+01
DAV:  16    -0.671950815867E+03   -0.21768E-01   -0.52565E-01 22510   0.916E-01    0.144E+01
DAV:  17    -0.672077663347E+03   -0.12685E+00   -0.18856E-02 21250   0.577E-01    0.144E+01
DAV:  18    -0.672689861046E+03   -0.61220E+00   -0.36756E-01 21930   0.333E+00    0.197E+01
DAV:  19    -0.672641122912E+03    0.48738E-01   -0.90910E-02 18810   0.928E-01    0.196E+01
DAV:  20    -0.672173087971E+03    0.46803E+00   -0.13917E-01 22040   0.216E+00    0.206E+01
DAV:  21    -0.669413559870E+03    0.27595E+01   -0.86521E-01 21920   0.663E+00    0.119E+01
DAV:  22    -0.669429885082E+03   -0.16325E-01   -0.24238E-01 19980   0.169E+00    0.115E+01
DAV:  23    -0.669554715061E+03   -0.12483E+00   -0.39209E-02 22940   0.101E+00    0.110E+01
DAV:  24    -0.669721048984E+03   -0.16633E+00   -0.36848E-02 22570   0.984E-01    0.771E+00
DAV:  25    -0.670013734336E+03   -0.29269E+00   -0.47057E-02 20610   0.898E-01    0.705E+00
DAV:  26    -0.671020930174E+03   -0.10072E+01   -0.23318E-01 21640   0.262E+00    0.475E+00
DAV:  27    -0.671497182354E+03   -0.47625E+00   -0.22007E-01 23570   0.189E+00    0.344E+00
DAV:  28    -0.671658530183E+03   -0.16135E+00   -0.86571E-02 21600   0.212E+00    0.256E+00
DAV:  29    -0.671662432664E+03   -0.39025E-02   -0.62975E-02 21760   0.198E+00    0.258E+00
DAV:  30    -0.671749322843E+03   -0.86890E-01   -0.51655E-02 22170   0.117E+00    0.229E+00
DAV:  31    -0.671808307221E+03   -0.58984E-01   -0.28069E-02 20620   0.103E+00    0.197E+00
DAV:  32    -0.671856871758E+03   -0.48565E-01   -0.42475E-02 21480   0.143E+00    0.152E+00
DAV:  33    -0.671855543035E+03    0.13287E-02   -0.35375E-02 22110   0.985E-01    0.155E+00
DAV:  34    -0.671852667787E+03    0.28752E-02   -0.12748E-02 20570   0.477E-01    0.160E+00
DAV:  35    -0.671838859516E+03    0.13808E-01   -0.65353E-03 22540   0.721E-01    0.163E+00
DAV:  36    -0.671829036154E+03    0.98234E-02   -0.92858E-03 21340   0.813E-01    0.150E+00
DAV:  37    -0.671834261740E+03   -0.52256E-02   -0.89508E-03 21690   0.669E-01    0.112E+00
DAV:  38    -0.671838806664E+03   -0.45449E-02   -0.59537E-03 22400   0.516E-01    0.830E-01
DAV:  39    -0.671839659947E+03   -0.85328E-03   -0.39620E-03 22950   0.491E-01    0.637E-01
DAV:  40    -0.671841163379E+03   -0.15034E-02   -0.45233E-03 21920   0.558E-01    0.402E-01
DAV:  41    -0.671841589073E+03   -0.42569E-03   -0.37225E-03 20210   0.406E-01    0.298E-01
DAV:  42    -0.671842530556E+03   -0.94148E-03   -0.24864E-03 21180   0.238E-01    0.248E-01
DAV:  43    -0.671843115057E+03   -0.58450E-03   -0.92443E-04 20930   0.147E-01    0.206E-01
DAV:  44    -0.671844259571E+03   -0.11445E-02   -0.95764E-04 17930   0.292E-01    0.138E-01
DAV:  45    -0.671845529316E+03   -0.12697E-02   -0.15305E-03 21130   0.248E-01    0.970E-02
DAV:  46    -0.671846786033E+03   -0.12567E-02   -0.93938E-04 21520   0.201E-01    0.781E-02
DAV:  47    -0.671847864513E+03   -0.10785E-02   -0.59986E-04 18880   0.160E-01    0.657E-02
DAV:  48    -0.671848940909E+03   -0.10764E-02   -0.71686E-04 19300   0.178E-01    0.677E-02
DAV:  49    -0.671849660136E+03   -0.71923E-03   -0.74829E-04 19310   0.145E-01    0.672E-02
DAV:  50    -0.671849985165E+03   -0.32503E-03   -0.30363E-04 16680   0.102E-01    0.607E-02
DAV:  51    -0.671850225072E+03   -0.23991E-03   -0.13940E-04 13160   0.721E-02    0.530E-02
DAV:  52    -0.671850401612E+03   -0.17654E-03   -0.18887E-04 14070   0.123E-01    0.373E-02
DAV:  53    -0.671850629076E+03   -0.22746E-03   -0.29193E-04 18690   0.941E-02    0.363E-02
DAV:  54    -0.671850703614E+03   -0.74538E-04   -0.12905E-04 13370   0.428E-02    0.335E-02
DAV:  55    -0.671850774553E+03   -0.70939E-04   -0.35946E-05 10130   0.386E-02    0.317E-02
DAV:  56    -0.671850845546E+03   -0.70993E-04   -0.59386E-05 12440   0.514E-02    0.272E-02
DAV:  57    -0.671850889515E+03   -0.43969E-04   -0.61892E-05 12890   0.456E-02    0.267E-02
DAV:  58    -0.671850909207E+03   -0.19691E-04   -0.36513E-05 11210   0.277E-02    0.226E-02
DAV:  59    -0.671850930109E+03   -0.20902E-04   -0.12707E-05  8830   0.226E-02    0.192E-02
DAV:  60    -0.671850967430E+03   -0.37321E-04   -0.26229E-05 10310   0.375E-02    0.155E-02
DAV:  61    -0.671850998268E+03   -0.30838E-04   -0.31346E-05 11810   0.294E-02    0.139E-02
DAV:  62    -0.671851018039E+03   -0.19771E-04   -0.17210E-05  8740   0.228E-02    0.108E-02
DAV:  63    -0.671851033393E+03   -0.15354E-04   -0.13635E-05  8720   0.186E-02    0.957E-03
DAV:  64    -0.671851055933E+03   -0.22540E-04   -0.15529E-05  9290   0.241E-02    0.817E-03
DAV:  65    -0.671851079998E+03   -0.24065E-04   -0.23856E-05 10490   0.286E-02    0.715E-03
DAV:  66    -0.671851102817E+03   -0.22819E-04   -0.29402E-05 10490   0.334E-02    0.666E-03
DAV:  67    -0.671851111828E+03   -0.90110E-05   -0.22415E-05  9970   0.230E-02
   1 F= -.67185111E+03 E0= -.67185111E+03  d E =-.299969E-11  mag=    15.0000

S16, as DFT relaxed it:
P1; a 8.424, b 8.460, c 9.631, α 114.1, β 109.3, γ 91.3
Np 0.552 0.580 0.019
Np 0.398 0.076 0.018
Np 0.021 0.407 0.938
Np 0.168 0.715 0.479
Np 0.868 0.914 0.963
Ge 0.193 0.342 0.576
Ge 0.559 0.096 0.607
Ge 0.593 0.501 0.422
Ge 0.820 0.055 0.385
F 0.273 0.927 0.449
F 0.304 0.571 0.647
F 0.954 0.846 0.463
F 0.435 0.652 0.465
F 0.625 0.961 0.421
F 0.001 0.498 0.448
F 0.153 0.978 0.025
F 0.476 0.235 0.509
F 0.180 0.201 0.896
F 0.296 0.543 0.046
F 0.783 0.469 0.013
F 0.648 0.662 0.867
F 0.101 0.543 0.215
F 0.606 0.986 0.926
F 0.526 0.303 0.018
F 0.262 0.902 0.748
F 0.903 0.173 0.955
F 0.394 0.330 0.239
F 0.619 0.599 0.280
F 0.757 0.836 0.185
F 0.384 0.362 0.773
F 0.078 0.433 0.731
F 0.420 0.810 0.020
F 0.793 0.260 0.703
F 0.635 0.131 0.245
F 0.988 0.681 0.985
F 0.819 0.806 0.714
F 0.956 0.087 0.216
Np has 7 or 8 F at 2.07–2.43 Å; Ge has 3 F at 1.81–2.07 Å.

The relaxation of S16 on the coarser k-mesh, printed by the script:
step   energy/eV  volume/Å³  force/(eV/Å)  pressure/GPa  cycles
   1  -671.18767    658.948        0.5976        -2.983      85
   2   -671.3029    647.005        0.5811         -2.53      36
   3  -671.48823    635.402        0.4666        -1.989      49
   4   -671.6217    624.283        0.3028        -1.266      45
   5  -671.70181    612.703        0.1467        -0.498      39
   6  -671.72371    606.245        0.1335             0      50
   7  -671.71706    606.245        0.1346         0.013      91
   8  -671.55667    594.914        0.2521         0.363      45
   9  -671.72666    602.928        0.1119          0.08      85
  10  -671.72389    610.778        0.1803        -0.554      30
  11  -671.74983    598.336        0.1332         0.073      40
  12  -671.76679    596.992        0.2608        -0.357      43
  13  -671.78224    596.577        0.2961        -0.575      28
  14  -671.80392    596.581        0.1385        -0.117      36
  15  -671.82418    586.763         0.263        -0.014      52
  16  -671.83376    581.386           0.4         0.139      34
  17  -671.84755    583.436        0.1953         0.084      29
  18  -671.84974    587.671        0.1587        -0.079      30
  19  -671.86018    584.188        0.1877         0.004      26
  20  -671.84563     578.48        0.2189        -0.174      27
  21  -671.86444    581.526        0.1761         0.138      26
  22  -671.86185    580.336        0.2109         -0.14      22
  23  -671.87098    580.249        0.1632        -0.024      31
  24  -671.87131    581.597        0.1311        -0.164      28
  25  -671.87567    581.054         0.067         0.071      20
  26  -671.87497    579.662        0.1004         0.015      21
  27  -671.87673    581.312        0.0333         0.019      14

VASP's OSZICAR for S16, on the final 3×3×3 k-mesh:
       N       E                     dE             d eps       ncg     rms          rms(c)
DAV:   1     0.695659617503E+04    0.69566E+04   -0.14349E+05 16760   0.349E+03
DAV:   2     0.169085191847E+04   -0.52657E+04   -0.47072E+04 13600   0.143E+03
DAV:   3    -0.266610431795E+03   -0.19575E+04   -0.17015E+04 17990   0.494E+02
DAV:   4    -0.733327959817E+03   -0.46672E+03   -0.43916E+03 17860   0.259E+02
DAV:   5    -0.778413633817E+03   -0.45086E+02   -0.44602E+02 20740   0.100E+02
DAV:   6    -0.781460480441E+03   -0.30468E+01   -0.30344E+01 23120   0.242E+01    0.395E+01
DAV:   7    -0.669761849711E+03    0.11170E+03   -0.19445E+01 15870   0.317E+01    0.300E+01
DAV:   8    -0.675603227125E+03   -0.58414E+01   -0.19300E+01 21800   0.253E+01    0.462E+01
DAV:   9    -0.672662124352E+03    0.29411E+01   -0.25675E+01 22110   0.294E+01    0.330E+01
DAV:  10    -0.670325445427E+03    0.23367E+01   -0.71039E+00 16500   0.117E+01    0.180E+01
DAV:  11    -0.670391313170E+03   -0.65868E-01   -0.10109E+00 18610   0.719E+00    0.138E+01
DAV:  12    -0.670631193753E+03   -0.23988E+00   -0.37742E-01 17850   0.476E+00    0.119E+01
DAV:  13    -0.673227869208E+03   -0.25967E+01   -0.32942E+00 20170   0.113E+01    0.299E+01
DAV:  14    -0.672709747918E+03    0.51812E+00   -0.76083E-01 20480   0.403E+00    0.301E+01
DAV:  15    -0.672484537371E+03    0.22521E+00   -0.17429E-01 22230   0.132E+00    0.293E+01
DAV:  16    -0.672047264822E+03    0.43727E+00   -0.19092E-01 22120   0.139E+00    0.279E+01
DAV:  17    -0.670732734374E+03    0.13145E+01   -0.61374E-01 21860   0.371E+00    0.117E+01
DAV:  18    -0.670814135509E+03   -0.81401E-01   -0.46474E-01 21220   0.320E+00    0.619E+00
DAV:  19    -0.670831143456E+03   -0.17008E-01   -0.58743E-01 19520   0.408E+00    0.657E+00
DAV:  20    -0.670948890720E+03   -0.11775E+00   -0.16334E-01 21990   0.210E+00    0.651E+00
DAV:  21    -0.671189692823E+03   -0.24080E+00   -0.17594E-01 22500   0.270E+00    0.547E+00
DAV:  22    -0.671427498069E+03   -0.23781E+00   -0.42245E-01 22940   0.326E+00    0.393E+00
DAV:  23    -0.671494199703E+03   -0.66702E-01   -0.15228E-01 20280   0.229E+00    0.307E+00
DAV:  24    -0.671600628671E+03   -0.10643E+00   -0.17707E-01 21040   0.182E+00    0.238E+00
DAV:  25    -0.671720624987E+03   -0.12000E+00   -0.21023E-01 21730   0.150E+00    0.183E+00
DAV:  26    -0.671801798830E+03   -0.81174E-01   -0.90359E-02 22380   0.119E+00    0.136E+00
DAV:  27    -0.671821980216E+03   -0.20181E-01   -0.26686E-02 22670   0.736E-01    0.110E+00
DAV:  28    -0.671823435250E+03   -0.14550E-02   -0.17535E-02 21540   0.111E+00    0.847E-01
DAV:  29    -0.671823474007E+03   -0.38758E-04   -0.19413E-02 21710   0.946E-01    0.843E-01
DAV:  30    -0.671831452733E+03   -0.79787E-02   -0.10862E-02 20720   0.464E-01    0.775E-01
DAV:  31    -0.671838670771E+03   -0.72180E-02   -0.37317E-03 20650   0.317E-01    0.597E-01
DAV:  32    -0.671844711639E+03   -0.60409E-02   -0.27244E-03 21510   0.356E-01    0.400E-01
DAV:  33    -0.671849234228E+03   -0.45226E-02   -0.29379E-03 21340   0.370E-01    0.288E-01
DAV:  34    -0.671853544657E+03   -0.43104E-02   -0.20526E-03 21590   0.292E-01    0.247E-01
DAV:  35    -0.671858416910E+03   -0.48723E-02   -0.20396E-03 21390   0.260E-01    0.194E-01
DAV:  36    -0.671863465479E+03   -0.50486E-02   -0.28246E-03 20640   0.385E-01    0.141E-01
DAV:  37    -0.671868297882E+03   -0.48324E-02   -0.44455E-03 21070   0.479E-01    0.151E-01
DAV:  38    -0.671869938775E+03   -0.16409E-02   -0.34366E-03 22040   0.209E-01    0.146E-01
DAV:  39    -0.671871435982E+03   -0.14972E-02   -0.66282E-04 18420   0.147E-01    0.141E-01
DAV:  40    -0.671872897916E+03   -0.14619E-02   -0.11142E-03 20530   0.232E-01    0.114E-01
DAV:  41    -0.671873621456E+03   -0.72354E-03   -0.88306E-04 20090   0.150E-01    0.114E-01
DAV:  42    -0.671873882498E+03   -0.26104E-03   -0.25236E-04 15570   0.106E-01    0.100E-01
DAV:  43    -0.671874273125E+03   -0.39063E-03   -0.21637E-04 16360   0.964E-02    0.895E-02
DAV:  44    -0.671874799663E+03   -0.52654E-03   -0.42174E-04 18590   0.121E-01    0.696E-02
DAV:  45    -0.671875136422E+03   -0.33676E-03   -0.32088E-04 17900   0.909E-02    0.571E-02
DAV:  46    -0.671875351415E+03   -0.21499E-03   -0.12365E-04 13540   0.640E-02    0.433E-02
DAV:  47    -0.671875593701E+03   -0.24229E-03   -0.17078E-04 13330   0.745E-02    0.333E-02
DAV:  48    -0.671875779860E+03   -0.18616E-03   -0.21602E-04 16440   0.773E-02    0.283E-02
DAV:  49    -0.671875931921E+03   -0.15206E-03   -0.16133E-04 14210   0.838E-02    0.280E-02
DAV:  50    -0.671876044246E+03   -0.11232E-03   -0.17804E-04 16380   0.721E-02    0.258E-02
DAV:  51    -0.671876106857E+03   -0.62611E-04   -0.73086E-05 12690   0.433E-02    0.293E-02
DAV:  52    -0.671876137947E+03   -0.31090E-04   -0.37635E-05 10030   0.297E-02    0.289E-02
DAV:  53    -0.671876156844E+03   -0.18897E-04   -0.13094E-05  8460   0.189E-02    0.279E-02
DAV:  54    -0.671876191577E+03   -0.34734E-04   -0.17362E-05  8780   0.332E-02    0.250E-02
DAV:  55    -0.671876223556E+03   -0.31979E-04   -0.24435E-05 11030   0.311E-02    0.225E-02
DAV:  56    -0.671876244983E+03   -0.21426E-04   -0.17313E-05  9670   0.228E-02    0.206E-02
DAV:  57    -0.671876250603E+03   -0.56202E-05   -0.85725E-06  8520   0.217E-02
   1 F= -.67187625E+03 E0= -.67187625E+03  d E =-.977012E-15  mag=    14.9987

S17, as DFT relaxed it:
P1; a 6.880, b 8.835, c 10.715, α 103.5, β 98.9, γ 91.4
Np 0.026 0.054 0.073
Np 0.749 0.009 0.419
Np 0.392 0.347 0.429
Np 0.357 0.645 0.143
Np 0.127 0.313 0.774
Ge 0.675 0.535 0.790
Ge 0.338 0.821 0.541
Ge 0.863 0.482 0.264
Ge 0.358 0.893 0.867
F 0.423 0.476 0.276
F 0.962 0.849 0.436
F 0.318 0.766 0.361
F 0.685 0.260 0.380
F 0.262 0.185 0.241
F 0.448 0.093 0.449
F 0.627 0.403 0.616
F 0.403 0.738 0.973
F 0.165 0.850 0.140
F 0.090 0.428 0.380
F 0.206 0.452 0.988
F 0.357 0.048 0.019
F 0.897 0.149 0.608
F 0.598 0.837 0.244
F 0.616 0.538 0.091
F 0.222 0.292 0.573
F 0.049 0.527 0.735
F 0.616 0.866 0.541
F 0.813 0.375 0.837
F 0.044 0.575 0.187
F 0.916 0.050 0.265
F 0.019 0.166 0.909
F 0.438 0.433 0.811
F 0.088 0.868 0.883
F 0.748 0.951 0.993
F 0.404 0.608 0.541
F 0.297 0.115 0.765
F 0.888 0.291 0.144
Np has 7 or 8 F at 2.07–2.43 Å; Ge has 3 F at 1.85–1.99 Å.

The relaxation of S17 on the coarser k-mesh, printed by the script:
step   energy/eV  volume/Å³  force/(eV/Å)  pressure/GPa  cycles
   1  -671.32831    671.116         0.625        -2.853      80
   2  -671.43244    657.769        0.6175        -2.458      25
   3  -671.62987    645.422         0.447        -1.623      28
   4  -671.75649    628.401        0.1711        -0.297      60
   5  -671.76864    623.431        0.0897         0.014      31
   6  -671.77659    624.131        0.0628         0.044      29
   7  -671.77797    624.331        0.0316         0.084      12

VASP's OSZICAR for S17, on the final 4×3×3 k-mesh:
       N       E                     dE             d eps       ncg     rms          rms(c)
DAV:   1     0.711923132168E+04    0.71192E+04   -0.13818E+05 22560   0.337E+03
DAV:   2     0.175173755950E+04   -0.53675E+04   -0.48461E+04 18840   0.132E+03
DAV:   3    -0.224087093549E+03   -0.19758E+04   -0.17339E+04 24240   0.501E+02
DAV:   4    -0.730124369556E+03   -0.50604E+03   -0.46583E+03 24992   0.262E+02
DAV:   5    -0.778071098728E+03   -0.47947E+02   -0.47380E+02 27640   0.101E+02
DAV:   6    -0.781396024328E+03   -0.33249E+01   -0.33108E+01 31088   0.253E+01    0.408E+01
DAV:   7    -0.670847400246E+03    0.11055E+03   -0.21083E+01 21760   0.325E+01    0.404E+01
DAV:   8    -0.673220423419E+03   -0.23730E+01   -0.21851E+01 26000   0.147E+01    0.519E+01
DAV:   9    -0.670538582282E+03    0.26818E+01   -0.55173E+01 28768   0.394E+01    0.395E+01
DAV:  10    -0.668330416909E+03    0.22082E+01   -0.22954E+01 22680   0.139E+01    0.235E+01
DAV:  11    -0.668780426175E+03   -0.45001E+00   -0.56648E+00 22568   0.773E+00    0.203E+01
DAV:  12    -0.668753165862E+03    0.27260E-01   -0.26530E+00 22832   0.543E+00    0.142E+01
DAV:  13    -0.670366169833E+03   -0.16130E+01   -0.34303E+00 27440   0.564E+00    0.104E+01
DAV:  14    -0.670993222952E+03   -0.62705E+00   -0.81032E-01 28344   0.575E+00    0.635E+00
DAV:  15    -0.671270554304E+03   -0.27733E+00   -0.50549E-01 30112   0.512E+00    0.360E+00
DAV:  16    -0.671680655827E+03   -0.41010E+00   -0.28685E-01 25104   0.387E+00    0.230E+00
DAV:  17    -0.671695926215E+03   -0.15270E-01   -0.11962E-01 29648   0.173E+00    0.184E+00
DAV:  18    -0.671707281038E+03   -0.11355E-01   -0.30398E-02 27824   0.104E+00    0.145E+00
DAV:  19    -0.671716519624E+03   -0.92386E-02   -0.21737E-02 28816   0.101E+00    0.103E+00
DAV:  20    -0.671722632358E+03   -0.61127E-02   -0.19487E-02 28000   0.956E-01    0.748E-01
DAV:  21    -0.671728384136E+03   -0.57518E-02   -0.11715E-02 29000   0.633E-01    0.581E-01
DAV:  22    -0.671734318098E+03   -0.59340E-02   -0.61433E-03 29832   0.458E-01    0.466E-01
DAV:  23    -0.671743488466E+03   -0.91704E-02   -0.76950E-03 29024   0.736E-01    0.324E-01
DAV:  24    -0.671749045307E+03   -0.55568E-02   -0.80919E-03 28648   0.434E-01    0.264E-01
DAV:  25    -0.671753373472E+03   -0.43282E-02   -0.28095E-03 25408   0.276E-01    0.216E-01
DAV:  26    -0.671758266406E+03   -0.48929E-02   -0.30216E-03 29112   0.294E-01    0.168E-01
DAV:  27    -0.671761453380E+03   -0.31870E-02   -0.21240E-03 26016   0.248E-01    0.138E-01
DAV:  28    -0.671764898425E+03   -0.34450E-02   -0.18481E-03 27520   0.296E-01    0.111E-01
DAV:  29    -0.671767120618E+03   -0.22222E-02   -0.16060E-03 29032   0.227E-01    0.970E-02
DAV:  30    -0.671768654397E+03   -0.15338E-02   -0.10134E-03 24768   0.224E-01    0.823E-02
DAV:  31    -0.671769936384E+03   -0.12820E-02   -0.95172E-04 26152   0.193E-01    0.740E-02
DAV:  32    -0.671770383871E+03   -0.44749E-03   -0.59466E-04 24912   0.103E-01    0.628E-02
DAV:  33    -0.671770873430E+03   -0.48956E-03   -0.32065E-04 20296   0.101E-01    0.518E-02
DAV:  34    -0.671771133810E+03   -0.26038E-03   -0.20783E-04 22400   0.861E-02    0.416E-02
DAV:  35    -0.671771338538E+03   -0.20473E-03   -0.15702E-04 19688   0.889E-02    0.332E-02
DAV:  36    -0.671771460457E+03   -0.12192E-03   -0.14349E-04 20256   0.664E-02    0.264E-02
DAV:  37    -0.671771597854E+03   -0.13740E-03   -0.12396E-04 17848   0.775E-02    0.208E-02
DAV:  38    -0.671771680803E+03   -0.82949E-04   -0.11481E-04 20552   0.602E-02    0.177E-02
DAV:  39    -0.671771732352E+03   -0.51549E-04   -0.58755E-05 16128   0.405E-02    0.164E-02
DAV:  40    -0.671771773652E+03   -0.41300E-04   -0.29906E-05 13168   0.321E-02    0.141E-02
DAV:  41    -0.671771821643E+03   -0.47991E-04   -0.40307E-05 14408   0.374E-02    0.126E-02
DAV:  42    -0.671771848147E+03   -0.26504E-04   -0.32389E-05 15208   0.268E-02    0.120E-02
DAV:  43    -0.671771868749E+03   -0.20602E-04   -0.11285E-05 11008   0.222E-02    0.111E-02
DAV:  44    -0.671771898532E+03   -0.29783E-04   -0.20726E-05 13128   0.313E-02    0.958E-03
DAV:  45    -0.671771926995E+03   -0.28463E-04   -0.33169E-05 15320   0.324E-02    0.855E-03
DAV:  46    -0.671771954187E+03   -0.27192E-04   -0.30825E-05 14208   0.326E-02    0.769E-03
DAV:  47    -0.671771974787E+03   -0.20599E-04   -0.32129E-05 15008   0.287E-02    0.699E-03
DAV:  48    -0.671771991757E+03   -0.16971E-04   -0.22714E-05 12120   0.277E-02    0.628E-03
DAV:  49    -0.671772008343E+03   -0.16585E-04   -0.30239E-05 15400   0.331E-02    0.576E-03
DAV:  50    -0.671772016871E+03   -0.85281E-05   -0.26729E-05 13848   0.226E-02
   1 F= -.67177202E+03 E0= -.67177202E+03  d E =-.416501E-48  mag=    15.0000

S18, as DFT relaxed it:
P1; a 8.463, b 8.464, c 9.572, α 107.3, β 116.1, γ 90.6
Np 0.474 0.562 0.061
Np 0.930 0.382 0.987
Np 0.532 0.019 0.955
Np 0.734 0.174 0.429
Np 0.045 0.871 0.944
Ge 0.266 0.238 0.586
Ge 0.534 0.584 0.633
Ge 0.962 0.637 0.463
Ge 0.373 0.856 0.430
F 0.593 0.387 0.460
F 0.049 0.169 0.566
F 0.540 0.054 0.499
F 0.931 0.433 0.492
F 0.579 0.758 0.555
F 0.783 0.931 0.402
F 0.697 0.196 0.904
F 0.313 0.534 0.464
F 0.685 0.510 0.989
F 0.487 0.297 0.048
F 0.587 0.802 0.059
F 0.246 0.704 0.940
F 0.782 0.139 0.205
F 0.854 0.289 0.722
F 0.936 0.633 0.949
F 0.365 0.100 0.715
F 0.770 0.908 0.916
F 0.977 0.472 0.236
F 0.710 0.588 0.310
F 0.431 0.760 0.260
F 0.314 0.420 0.783
F 0.236 0.992 0.882
F 0.045 0.157 0.019
F 0.417 0.788 0.742
F 0.216 0.462 0.059
F 0.486 0.071 0.191
F 0.920 0.739 0.677
F 0.159 0.942 0.203
Np has 7 to 9 F at 2.06–2.42 Å (uncounted ones from 2.48); Ge has 2 or 3 F at 1.79–2.16 Å (uncounted ones from 2.21).

The relaxation of S18 on the coarser k-mesh, printed by the script:
step   energy/eV  volume/Å³  force/(eV/Å)  pressure/GPa  cycles
   1  -671.17318    647.159        0.6458        -3.133     104
   2   -671.3174    634.963        0.6564        -2.647      59
   3  -671.50613    622.214        0.5595        -2.033      39
   4  -671.63914    608.315        0.3348        -1.213      79
   5  -671.61443    608.315        0.3307         -0.97      99
   6  -671.70445    596.217        0.3345        -0.462      65
   7   -671.7595    583.578         0.306         0.059      43
   8  -671.76077    573.302        0.2745         0.616      42
   9  -671.76156    565.565        0.1707         1.028      39
  10  -671.75241    563.133        0.2307         1.195      29
  11  -671.75821    562.097        0.1397          0.97      29
  12  -671.76513    562.573        0.1782          1.08      28
  13  -671.77479    562.942        0.0743         0.886      24
  14  -671.75393    559.509        0.1292         0.947      26
  15  -671.76635    560.898        0.0758         1.059      22
  16   -671.7576    559.009        0.1235         0.926      30
  17  -671.76427    559.831         0.076         1.035      12
  18  -671.77702    562.072        0.0674          0.82      27
  19  -671.77119    560.364        0.0596         0.852      53
  20  -671.76281    558.972        0.1006         0.791      40
  21  -671.76563    558.564        0.0491         0.857      15
  22  -671.76033    557.922        0.0837         0.862      89
  23  -671.79052    554.303         0.225         0.585     151
  24  -671.80157    554.303        0.2198         0.638      89
  25   -671.8512    565.444        0.2346         0.134      43
  26  -671.87048    577.018        0.1694        -0.369      32
  27  -671.87635     577.32         0.135        -0.323      27
  28  -671.87811    579.639        0.0967        -0.326      31
  29   -671.8822    579.619        0.0668        -0.316      28
  30  -671.88369      580.5        0.1001         -0.34      31
  31  -671.88746    579.602        0.0702        -0.271      27
  32  -671.88789    580.011        0.0642        -0.286      23
  33  -671.88869     580.06        0.0733        -0.286      16
  34   -671.8896    580.146        0.0251        -0.248      21

VASP's OSZICAR for S18, on the final 3×3×3 k-mesh:
       N       E                     dE             d eps       ncg     rms          rms(c)
DAV:   1     0.697167238488E+04    0.69717E+04   -0.14343E+05 16710   0.349E+03
DAV:   2     0.170477844721E+04   -0.52669E+04   -0.47119E+04 13540   0.142E+03
DAV:   3    -0.262153894678E+03   -0.19669E+04   -0.17091E+04 17960   0.495E+02
DAV:   4    -0.732982631647E+03   -0.47083E+03   -0.44296E+03 17850   0.260E+02
DAV:   5    -0.778456955876E+03   -0.45474E+02   -0.44981E+02 20700   0.100E+02
DAV:   6    -0.781548720017E+03   -0.30918E+01   -0.30788E+01 23070   0.244E+01    0.403E+01
DAV:   7    -0.671321309897E+03    0.11023E+03   -0.20801E+01 16100   0.327E+01    0.429E+01
DAV:   8    -0.672057346671E+03   -0.73604E+00   -0.15840E+01 18330   0.127E+01    0.458E+01
DAV:   9    -0.669132673918E+03    0.29247E+01   -0.41253E+01 20440   0.422E+01    0.310E+01
DAV:  10    -0.668571663714E+03    0.56101E+00   -0.72913E+00 16400   0.122E+01    0.200E+01
DAV:  11    -0.668677158850E+03   -0.10550E+00   -0.37498E+00 17020   0.653E+00    0.164E+01
DAV:  12    -0.668966004268E+03   -0.28885E+00   -0.12454E+00 20380   0.367E+00    0.150E+01
DAV:  13    -0.670120052262E+03   -0.11540E+01   -0.92532E-01 19270   0.421E+00    0.144E+01
DAV:  14    -0.670910152953E+03   -0.79010E+00   -0.75988E-01 21200   0.585E+00    0.117E+01
DAV:  15    -0.670947320241E+03   -0.37167E-01   -0.52651E-01 21630   0.545E+00    0.989E+00
DAV:  16    -0.670925985581E+03    0.21335E-01   -0.16844E+00 19220   0.395E+00    0.801E+00
DAV:  17    -0.670959306088E+03   -0.33321E-01   -0.10715E-01 16970   0.133E+00    0.712E+00
DAV:  18    -0.670990611396E+03   -0.31305E-01   -0.41872E-02 22690   0.466E-01    0.573E+00
DAV:  19    -0.670962605300E+03    0.28006E-01   -0.11748E-02 19330   0.296E-01    0.515E+00
DAV:  20    -0.671139109307E+03   -0.17650E+00   -0.19408E-02 20570   0.985E-01    0.464E+00
DAV:  21    -0.671262643091E+03   -0.12353E+00   -0.14485E-02 21480   0.717E-01    0.456E+00
DAV:  22    -0.671297476321E+03   -0.34833E-01   -0.12401E-02 20730   0.432E-01    0.412E+00
DAV:  23    -0.671352267941E+03   -0.54792E-01   -0.10365E-02 20800   0.478E-01    0.446E+00
DAV:  24    -0.671633327890E+03   -0.28106E+00   -0.23873E-01 21050   0.214E+00    0.255E+00
DAV:  25    -0.671706547979E+03   -0.73220E-01   -0.73015E-02 21850   0.100E+00    0.202E+00
DAV:  26    -0.671727422937E+03   -0.20875E-01   -0.45700E-02 20250   0.131E+00    0.150E+00
DAV:  27    -0.671759810281E+03   -0.32387E-01   -0.35575E-02 20350   0.127E+00    0.105E+00
DAV:  28    -0.671785063533E+03   -0.25253E-01   -0.21188E-02 21260   0.957E-01    0.871E-01
DAV:  29    -0.671809029361E+03   -0.23966E-01   -0.14836E-02 21290   0.103E+00    0.788E-01
DAV:  30    -0.671838377715E+03   -0.29348E-01   -0.22554E-02 21420   0.116E+00    0.774E-01
DAV:  31    -0.671852006267E+03   -0.13629E-01   -0.17742E-02 19350   0.588E-01    0.794E-01
DAV:  32    -0.671857545397E+03   -0.55391E-02   -0.51627E-03 18350   0.403E-01    0.709E-01
DAV:  33    -0.671862809966E+03   -0.52646E-02   -0.23301E-03 21860   0.308E-01    0.612E-01
DAV:  34    -0.671867924364E+03   -0.51144E-02   -0.32602E-03 20710   0.455E-01    0.469E-01
DAV:  35    -0.671870791442E+03   -0.28671E-02   -0.42787E-03 20830   0.601E-01    0.327E-01
DAV:  36    -0.671874041599E+03   -0.32502E-02   -0.48902E-03 20200   0.501E-01    0.215E-01
DAV:  37    -0.671876289584E+03   -0.22480E-02   -0.37856E-03 21910   0.383E-01    0.163E-01
DAV:  38    -0.671880255495E+03   -0.39659E-02   -0.32807E-03 21380   0.482E-01    0.184E-01
DAV:  39    -0.671882241442E+03   -0.19859E-02   -0.27830E-03 20940   0.244E-01    0.201E-01
DAV:  40    -0.671882812510E+03   -0.57107E-03   -0.51226E-04 17460   0.131E-01    0.182E-01
DAV:  41    -0.671883555485E+03   -0.74297E-03   -0.15918E-04 15720   0.734E-02    0.175E-01
DAV:  42    -0.671885524680E+03   -0.19692E-02   -0.78503E-04 19220   0.193E-01    0.174E-01
DAV:  43    -0.671886410194E+03   -0.88551E-03   -0.60409E-04 20120   0.113E-01    0.171E-01
DAV:  44    -0.671887324477E+03   -0.91428E-03   -0.48450E-04 17000   0.147E-01    0.144E-01
DAV:  45    -0.671888545054E+03   -0.12206E-02   -0.12136E-03 19540   0.221E-01    0.117E-01
DAV:  46    -0.671889150037E+03   -0.60498E-03   -0.95296E-04 20030   0.169E-01    0.906E-02
DAV:  47    -0.671889926660E+03   -0.77662E-03   -0.13637E-03 19720   0.240E-01    0.692E-02
DAV:  48    -0.671890136810E+03   -0.21015E-03   -0.98157E-04 20070   0.124E-01    0.496E-02
DAV:  49    -0.671890311936E+03   -0.17513E-03   -0.32023E-04 16820   0.887E-02    0.436E-02
DAV:  50    -0.671890402905E+03   -0.90968E-04   -0.18212E-04 16010   0.600E-02    0.397E-02
DAV:  51    -0.671890441448E+03   -0.38543E-04   -0.81927E-05 11100   0.460E-02    0.355E-02
DAV:  52    -0.671890472765E+03   -0.31317E-04   -0.10876E-04 12070   0.542E-02    0.322E-02
DAV:  53    -0.671890464481E+03    0.82838E-05   -0.10534E-04 13010   0.469E-02
   1 F= -.67189046E+03 E0= -.67189046E+03  d E =-.175778E-11  mag=    15.0000

S19, as DFT relaxed it:
P1; a 8.287, b 8.444, c 8.490, α 81.3, β 87.7, γ 83.0
Np 0.295 0.121 0.956
Np 0.943 0.756 0.044
Np 0.775 0.263 0.875
Np 0.837 0.980 0.460
Np 0.373 0.007 0.461
Ge 0.299 0.431 0.300
Ge 0.121 0.533 0.653
Ge 0.683 0.455 0.226
Ge 0.519 0.706 0.849
F 0.312 0.322 0.117
F 0.474 0.912 0.984
F 0.272 0.021 0.215
F 0.249 0.376 0.796
F 0.809 0.003 0.982
F 0.524 0.583 0.061
F 0.863 0.204 0.321
F 0.870 0.736 0.564
F 0.833 0.131 0.667
F 0.971 0.881 0.250
F 0.182 0.269 0.402
F 0.638 0.496 0.784
F 0.612 0.968 0.319
F 0.593 0.949 0.618
F 0.750 0.692 0.212
F 0.533 0.198 0.835
F 0.147 0.900 0.961
F 0.098 0.961 0.518
F 0.287 0.077 0.708
F 0.067 0.639 0.834
F 0.031 0.211 0.974
F 0.096 0.562 0.189
F 0.487 0.233 0.424
F 0.382 0.759 0.488
F 0.638 0.273 0.101
F 0.733 0.749 0.875
F 0.840 0.470 0.048
F 0.947 0.410 0.703
Np has 7 or 8 F at 2.07–2.57 Å (uncounted ones from 2.56); Ge has 3 or 4 F at 1.85–2.21 Å (uncounted ones from 2.30).

The relaxation of S19 on the coarser k-mesh, printed by the script:
step   energy/eV  volume/Å³  force/(eV/Å)  pressure/GPa  cycles
   1  -670.59197     681.91        0.6405        -2.701      51
   2  -670.73046    668.351        0.6279        -2.459      45
   3  -670.94678    653.684        0.5622        -1.892       5
   4  -670.91736    653.684        0.5577        -1.864      70
   5  -671.00255    640.682        0.5499        -1.564      25
   6  -671.17898      627.3        0.4652        -1.098      53
   7  -671.29224    615.404        0.3524        -0.785      38
   8  -671.38139    606.934        0.2461        -0.392      43
   9  -671.43013    596.602        0.2348        -0.018      31
  10  -671.44981    591.538        0.1875          0.03      26
  11  -671.44248     585.81         0.226         0.411      25
  12   -671.4595    591.702        0.1219         0.225      26
  13  -671.46054    587.789        0.1315         0.196      21
  14  -671.46471     589.38        0.0699         0.134      20
  15  -671.46549     590.56        0.0863         0.099      21
  16  -671.46781    589.439        0.0721         0.138      20
  17  -671.46887    589.597        0.0622         0.088      20
  18  -671.47085     589.21        0.0583         0.114      12
  19  -671.47623    589.597         0.148        -0.088      32
  20  -671.47947    588.635        0.2451        -0.171      31
  21  -671.48374    587.969        0.1226        -0.188      30
  22  -671.49124    585.788        0.2065        -0.236      37
  23  -671.50381    582.816         0.382        -0.165      44
  24  -671.51733    579.775        0.5925        -0.043      27
  25  -671.50002    575.584        0.4654         0.613      25
  26   -671.5271    576.642        0.5544         0.181      23
  27  -671.53036    576.381        0.3144         0.585      24
  28  -671.54763    577.198        0.4737         0.298      22
  29  -671.52064    576.658        0.4686         0.067      21
  30  -671.54949    579.624        0.4425         0.216      24
  31   -671.5419    579.624        0.4351         0.225      54
  32  -671.52743    591.285        0.3924        -0.248      28
  33  -671.56885      580.7        0.1981         0.112      33
  34  -671.57477    584.569         0.174        -0.064      27
  35  -671.58328    583.003        0.0511         0.015      20
  36  -671.58399    582.804        0.0282         0.066      12

VASP's OSZICAR for S19, on the final 3×3×3 k-mesh:
       N       E                     dE             d eps       ncg     rms          rms(c)
DAV:   1     0.696390382181E+04    0.69639E+04   -0.14332E+05 16920   0.349E+03
DAV:   2     0.169310607199E+04   -0.52708E+04   -0.47095E+04 13620   0.144E+03
DAV:   3    -0.270222147943E+03   -0.19633E+04   -0.17050E+04 18060   0.495E+02
DAV:   4    -0.733150430997E+03   -0.46293E+03   -0.43749E+03 17770   0.258E+02
DAV:   5    -0.777814348549E+03   -0.44664E+02   -0.44186E+02 20680   0.997E+01
DAV:   6    -0.780896413851E+03   -0.30821E+01   -0.30696E+01 23140   0.242E+01    0.400E+01
DAV:   7    -0.669912938203E+03    0.11098E+03   -0.20533E+01 15850   0.321E+01    0.354E+01
DAV:   8    -0.673440562251E+03   -0.35276E+01   -0.15782E+01 20970   0.153E+01    0.508E+01
DAV:   9    -0.670092531587E+03    0.33480E+01   -0.37497E+01 20890   0.351E+01    0.333E+01
DAV:  10    -0.668784764290E+03    0.13078E+01   -0.15153E+01 17140   0.128E+01    0.162E+01
DAV:  11    -0.669473845218E+03   -0.68908E+00   -0.12689E+00 17150   0.665E+00    0.136E+01
DAV:  12    -0.670659889642E+03   -0.11860E+01   -0.10368E+00 20950   0.638E+00    0.855E+00
DAV:  13    -0.671213371898E+03   -0.55348E+00   -0.70237E-01 20390   0.644E+00    0.423E+00
DAV:  14    -0.671505890307E+03   -0.29252E+00   -0.41204E-01 20220   0.499E+00    0.282E+00
DAV:  15    -0.671537883653E+03   -0.31993E-01   -0.12325E-01 19490   0.174E+00    0.226E+00
DAV:  16    -0.671530842700E+03    0.70410E-02   -0.38330E-02 20870   0.130E+00    0.177E+00
DAV:  17    -0.671526230638E+03    0.46121E-02   -0.24183E-02 20680   0.106E+00    0.143E+00
DAV:  18    -0.671522055682E+03    0.41750E-02   -0.16621E-02 21220   0.981E-01    0.116E+00
DAV:  19    -0.671520818763E+03    0.12369E-02   -0.12809E-02 21260   0.818E-01    0.943E-01
DAV:  20    -0.671522795532E+03   -0.19768E-02   -0.10515E-02 21900   0.809E-01    0.757E-01
DAV:  21    -0.671527789381E+03   -0.49938E-02   -0.13638E-02 21720   0.101E+00    0.563E-01
DAV:  22    -0.671536585055E+03   -0.87957E-02   -0.20074E-02 21360   0.957E-01    0.406E-01
DAV:  23    -0.671544464903E+03   -0.78798E-02   -0.12395E-02 21370   0.621E-01    0.308E-01
DAV:  24    -0.671550873183E+03   -0.64083E-02   -0.47766E-03 19390   0.412E-01    0.237E-01
DAV:  25    -0.671558098896E+03   -0.72257E-02   -0.45864E-03 21660   0.440E-01    0.185E-01
DAV:  26    -0.671562447902E+03   -0.43490E-02   -0.33273E-03 18810   0.291E-01    0.158E-01
DAV:  27    -0.671568082887E+03   -0.56350E-02   -0.25113E-03 20310   0.362E-01    0.135E-01
DAV:  28    -0.671571758235E+03   -0.36753E-02   -0.29818E-03 22210   0.277E-01    0.128E-01
DAV:  29    -0.671573998585E+03   -0.22403E-02   -0.12407E-03 20550   0.229E-01    0.114E-01
DAV:  30    -0.671576844323E+03   -0.28457E-02   -0.16585E-03 19900   0.257E-01    0.109E-01
DAV:  31    -0.671577957258E+03   -0.11129E-02   -0.10889E-03 20540   0.189E-01    0.944E-02
DAV:  32    -0.671579867687E+03   -0.19104E-02   -0.16145E-03 20110   0.257E-01    0.860E-02
DAV:  33    -0.671580817299E+03   -0.94961E-03   -0.10551E-03 20070   0.181E-01    0.736E-02
DAV:  34    -0.671581785065E+03   -0.96777E-03   -0.98340E-04 19200   0.219E-01    0.660E-02
DAV:  35    -0.671582262186E+03   -0.47712E-03   -0.74007E-04 20270   0.138E-01    0.533E-02
DAV:  36    -0.671582584775E+03   -0.32259E-03   -0.19481E-04 15190   0.805E-02    0.491E-02
DAV:  37    -0.671582920801E+03   -0.33603E-03   -0.30806E-04 16340   0.106E-01    0.448E-02
DAV:  38    -0.671583139840E+03   -0.21904E-03   -0.27068E-04 15820   0.831E-02    0.362E-02
DAV:  39    -0.671583293492E+03   -0.15365E-03   -0.93930E-05 13010   0.522E-02    0.313E-02
DAV:  40    -0.671583495132E+03   -0.20164E-03   -0.19356E-04 14500   0.853E-02    0.263E-02
DAV:  41    -0.671583669333E+03   -0.17420E-03   -0.27243E-04 17350   0.873E-02    0.207E-02
DAV:  42    -0.671583795446E+03   -0.12611E-03   -0.16959E-04 14800   0.732E-02    0.179E-02
DAV:  43    -0.671583891594E+03   -0.96148E-04   -0.17407E-04 15700   0.744E-02    0.155E-02
DAV:  44    -0.671583932032E+03   -0.40438E-04   -0.80021E-05 12680   0.378E-02    0.157E-02
DAV:  45    -0.671583970582E+03   -0.38551E-04   -0.48531E-05 10730   0.387E-02    0.136E-02
DAV:  46    -0.671583992928E+03   -0.22345E-04   -0.32628E-05 11860   0.261E-02    0.122E-02
DAV:  47    -0.671584013014E+03   -0.20086E-04   -0.21067E-05  9170   0.306E-02    0.101E-02
DAV:  48    -0.671584026235E+03   -0.13222E-04   -0.26295E-05 11190   0.266E-02    0.809E-03
DAV:  49    -0.671584036082E+03   -0.98468E-05   -0.19242E-05  9300   0.243E-02
   1 F= -.67158404E+03 E0= -.67158404E+03  d E =-.186187E-41  mag=    15.0000

S25, as DFT relaxed it:
P1; a 8.351, b 8.401, c 8.480, α 91.1, β 93.8, γ 90.8
Np 0.564 0.293 0.482
Np 0.072 0.439 0.599
Np 0.951 0.936 0.465
Np 0.008 0.584 0.095
Np 0.939 0.089 0.961
Ge 0.531 0.181 0.002
Ge 0.424 0.894 0.594
Ge 0.429 0.537 0.841
Ge 0.554 0.712 0.225
F 0.542 0.510 0.316
F 0.592 0.203 0.228
F 0.279 0.636 0.699
F 0.405 0.761 0.413
F 0.555 0.503 0.661
F 0.548 0.192 0.712
F 0.068 0.787 0.286
F 0.411 0.064 0.446
F 0.059 0.482 0.340
F 0.055 0.183 0.488
F 0.978 0.682 0.561
F 0.968 0.251 0.760
F 0.256 0.610 0.065
F 0.729 0.778 0.370
F 0.311 0.371 0.492
F 0.753 0.578 0.122
F 0.935 0.819 0.002
F 0.201 0.920 0.592
F 0.278 0.368 0.797
F 0.996 0.543 0.835
F 0.731 0.081 0.488
F 0.657 0.998 0.987
F 0.812 0.398 0.511
F 0.905 0.951 0.721
F 0.908 0.048 0.223
F 0.042 0.317 0.074
F 0.734 0.281 0.974
F 0.178 0.032 0.962
Np has 7 to 9 F at 2.06–2.47 Å (uncounted ones from 2.48); Ge has 3 or 4 F at 1.88–2.23 Å.

The relaxation of S25 on the coarser k-mesh, printed by the script:
step   energy/eV  volume/Å³  force/(eV/Å)  pressure/GPa  cycles
   1  -671.12433    642.854        0.6017        -3.065      60
   2  -671.24303    630.071        0.6366        -2.246     150
   3  -671.32184    630.071         0.624        -2.488      78
   4  -671.42542    617.543        0.6466        -1.863      76
   5  -671.66084    608.059        0.4787         -1.12      81
   6  -671.76687    601.417         0.333        -0.713      32
   7  -671.79497    593.573        0.2466         0.468      27
   8  -671.79952     591.43        0.3893         0.177      26
   9  -671.81053    593.396        0.0971         0.121      22
  10  -671.81702    594.902        0.1439         0.061      32
  11   -671.8316    592.665        0.2868         0.045      48
  12  -671.85754    590.615        0.5775        -0.023      71
  13  -671.87517     588.56        0.7467        -0.071      29
  14  -671.89811    586.813        0.8483         0.001      25
  15  -671.91515    586.139         0.622         0.169      28
  16   -671.9522    588.462        0.3616         0.056      29
  17  -671.96496    590.195        0.4773        -0.233      41
  18  -671.96678    590.195        0.4891        -0.203      62
  19  -671.95565    602.059        0.4628        -0.792      29
  20  -672.02397    593.206        0.1059        -0.125      41
  21  -672.02963    595.561        0.0719        -0.077      32
  22  -672.03586    595.213        0.0841        -0.052      26
  23  -672.03843    594.539        0.1221        -0.125      27
  24  -672.04122    593.457        0.0367         0.029      21

VASP's OSZICAR for S25, on the final 3×3×3 k-mesh:
       N       E                     dE             d eps       ncg     rms          rms(c)
DAV:   1     0.691853723886E+04    0.69185E+04   -0.14280E+05 16840   0.345E+03
DAV:   2     0.168018517858E+04   -0.52384E+04   -0.46638E+04 13680   0.142E+03
DAV:   3    -0.271200731079E+03   -0.19514E+04   -0.16918E+04 18090   0.491E+02
DAV:   4    -0.733832913690E+03   -0.46263E+03   -0.43754E+03 17750   0.257E+02
DAV:   5    -0.778766564816E+03   -0.44934E+02   -0.44472E+02 20750   0.995E+01
DAV:   6    -0.781765724383E+03   -0.29992E+01   -0.29879E+01 23270   0.241E+01    0.404E+01
DAV:   7    -0.673074931837E+03    0.10869E+03   -0.22646E+01 16110   0.329E+01    0.482E+01
DAV:   8    -0.671227679028E+03    0.18473E+01   -0.12769E+01 19410   0.133E+01    0.396E+01
DAV:   9    -0.669432984707E+03    0.17947E+01   -0.37615E+01 21330   0.394E+01    0.297E+01
DAV:  10    -0.668506296380E+03    0.92669E+00   -0.79497E+00 16180   0.117E+01    0.143E+01
DAV:  11    -0.669621590345E+03   -0.11153E+01   -0.18326E+00 21490   0.609E+00    0.123E+01
DAV:  12    -0.670733493889E+03   -0.11119E+01   -0.83327E-01 20570   0.524E+00    0.910E+00
DAV:  13    -0.671369453712E+03   -0.63596E+00   -0.94045E-01 21020   0.668E+00    0.452E+00
DAV:  14    -0.671848216541E+03   -0.47876E+00   -0.48374E-01 20750   0.420E+00    0.337E+00
DAV:  15    -0.671983340831E+03   -0.13512E+00   -0.26156E-01 20210   0.289E+00    0.475E+00
DAV:  16    -0.671963483268E+03    0.19858E-01   -0.74371E-02 18150   0.116E+00    0.350E+00
DAV:  17    -0.671955283622E+03    0.81996E-02   -0.11734E-01 21580   0.939E-01    0.177E+00
DAV:  18    -0.671964986740E+03   -0.97031E-02   -0.37659E-02 20710   0.999E-01    0.128E+00
DAV:  19    -0.671974937081E+03   -0.99503E-02   -0.20039E-02 22000   0.879E-01    0.945E-01
DAV:  20    -0.671977987541E+03   -0.30505E-02   -0.12226E-02 22190   0.763E-01    0.710E-01
DAV:  21    -0.671982261146E+03   -0.42736E-02   -0.98720E-03 22280   0.654E-01    0.550E-01
DAV:  22    -0.671985246860E+03   -0.29857E-02   -0.52390E-03 21140   0.412E-01    0.461E-01
DAV:  23    -0.671988784419E+03   -0.35376E-02   -0.32464E-03 21540   0.422E-01    0.364E-01
DAV:  24    -0.671991595113E+03   -0.28107E-02   -0.28584E-03 19640   0.298E-01    0.306E-01
DAV:  25    -0.671995596069E+03   -0.40010E-02   -0.18459E-03 21380   0.304E-01    0.258E-01
DAV:  26    -0.672000713617E+03   -0.51175E-02   -0.30068E-03 22180   0.371E-01    0.211E-01
DAV:  27    -0.672006623094E+03   -0.59095E-02   -0.36335E-03 21920   0.394E-01    0.172E-01
DAV:  28    -0.672011930008E+03   -0.53069E-02   -0.35329E-03 21900   0.323E-01    0.151E-01
DAV:  29    -0.672018818587E+03   -0.68886E-02   -0.56582E-03 20550   0.438E-01    0.132E-01
DAV:  30    -0.672021113245E+03   -0.22947E-02   -0.30524E-03 20310   0.219E-01    0.125E-01
DAV:  31    -0.672025435179E+03   -0.43219E-02   -0.31359E-03 20200   0.316E-01    0.108E-01
DAV:  32    -0.672027880609E+03   -0.24454E-02   -0.20588E-03 22100   0.237E-01    0.995E-02
DAV:  33    -0.672031289523E+03   -0.34089E-02   -0.41326E-03 20260   0.343E-01    0.877E-02
DAV:  34    -0.672032207806E+03   -0.91828E-03   -0.14327E-03 21380   0.184E-01    0.962E-02
DAV:  35    -0.672033872551E+03   -0.16647E-02   -0.17833E-03 19590   0.220E-01    0.875E-02
DAV:  36    -0.672035149461E+03   -0.12769E-02   -0.23958E-03 20870   0.217E-01    0.820E-02
DAV:  37    -0.672035801958E+03   -0.65250E-03   -0.98929E-04 18370   0.110E-01    0.762E-02
DAV:  38    -0.672036389175E+03   -0.58722E-03   -0.69523E-04 14870   0.133E-01    0.668E-02
DAV:  39    -0.672036720522E+03   -0.33135E-03   -0.42152E-04 18650   0.101E-01    0.541E-02
DAV:  40    -0.672036993155E+03   -0.27263E-03   -0.20423E-04 13750   0.696E-02    0.477E-02
DAV:  41    -0.672037346421E+03   -0.35327E-03   -0.40258E-04 14710   0.970E-02    0.400E-02
DAV:  42    -0.672037657914E+03   -0.31149E-03   -0.45557E-04 18640   0.983E-02    0.335E-02
DAV:  43    -0.672037997157E+03   -0.33924E-03   -0.39133E-04 16200   0.975E-02    0.288E-02
DAV:  44    -0.672038284039E+03   -0.28688E-03   -0.38980E-04 17050   0.862E-02    0.304E-02
DAV:  45    -0.672038499017E+03   -0.21498E-03   -0.27128E-04 14200   0.636E-02    0.329E-02
DAV:  46    -0.672038673532E+03   -0.17451E-03   -0.15517E-04 12570   0.536E-02    0.339E-02
DAV:  47    -0.672038898132E+03   -0.22460E-03   -0.27881E-04 14300   0.700E-02    0.333E-02
DAV:  48    -0.672039070327E+03   -0.17219E-03   -0.23668E-04 13910   0.587E-02    0.317E-02
DAV:  49    -0.672039271448E+03   -0.20112E-03   -0.26660E-04 13220   0.721E-02    0.283E-02
DAV:  50    -0.672039461666E+03   -0.19022E-03   -0.28023E-04 15410   0.771E-02    0.230E-02
DAV:  51    -0.672039712015E+03   -0.25035E-03   -0.50262E-04 16760   0.955E-02    0.217E-02
DAV:  52    -0.672039860593E+03   -0.14858E-03   -0.26827E-04 15190   0.625E-02    0.207E-02
DAV:  53    -0.672040018819E+03   -0.15823E-03   -0.23604E-04 13030   0.656E-02    0.216E-02
DAV:  54    -0.672040141826E+03   -0.12301E-03   -0.15244E-04 13780   0.518E-02    0.186E-02
DAV:  55    -0.672040382411E+03   -0.24058E-03   -0.83171E-04 16930   0.119E-01    0.247E-02
DAV:  56    -0.672040384209E+03   -0.17978E-05   -0.10745E-04 12330   0.397E-02
   1 F= -.67204038E+03 E0= -.67204038E+03  d E =-.458630E-35  mag=    15.0000

S28, as DFT relaxed it:
P1; a 8.057, b 8.415, c 8.731, α 90.9, β 97.0, γ 108.6
Np 0.650 0.982 0.084
Np 0.020 0.995 0.757
Np 0.174 0.887 0.225
Np 0.238 0.497 0.973
Np 0.738 0.510 0.946
Ge 0.823 0.299 0.474
Ge 0.722 0.652 0.405
Ge 0.304 0.334 0.486
Ge 0.455 0.899 0.649
F 0.796 0.127 0.324
F 0.473 0.000 0.873
F 0.743 0.258 0.048
F 0.639 0.800 0.282
F 0.166 0.945 0.972
F 0.499 0.104 0.567
F 0.247 0.436 0.204
F 0.287 0.565 0.750
F 0.354 0.770 0.087
F 0.101 0.224 0.932
F 0.077 0.374 0.456
F 0.323 0.799 0.398
F 0.448 0.378 0.969
F 0.596 0.708 0.971
F 0.225 0.219 0.663
F 0.450 0.067 0.201
F 0.787 0.003 0.871
F 0.958 0.447 0.849
F 0.027 0.629 0.093
F 0.884 0.733 0.816
F 0.915 0.931 0.136
F 0.878 0.181 0.636
F 0.704 0.529 0.203
F 0.618 0.438 0.722
F 0.187 0.115 0.373
F 0.206 0.886 0.654
F 0.840 0.882 0.552
F 0.967 0.738 0.368
Np has 6 to 9 F at 2.07–2.49 Å; Ge has 3 or 4 F at 1.82–2.18 Å.

The relaxation of S28 on the coarser k-mesh, printed by the script:
step   energy/eV  volume/Å³  force/(eV/Å)  pressure/GPa  cycles
   1  -670.92164    682.964        0.6143        -2.804      84
   2  -671.04683    669.389        0.6057        -2.489      35
   3  -671.27936    650.947        0.4059        -1.599      26
   4  -671.40037    637.993        0.1968        -0.802      37
   5  -671.47355    623.192        0.2853          0.26       5
   6   -671.4598    623.192        0.2238         0.257      73
   7  -671.45529    610.805        0.3131         0.699      64
   8  -671.52357     616.25        0.1766         0.211      48
   9  -671.54682    610.983        0.1836         0.072      33
  10  -671.58459    612.027         0.202        -0.272      40
  11  -671.60541      611.7        0.3072        -0.649      30
  12  -671.64526    610.756         0.365        -0.634      30
  13  -671.69849    606.741        0.4249         -0.63      29
  14   -671.7561    602.527        0.4451        -0.713      43
  15  -671.83184    599.022        0.3376        -0.234      28
  16  -671.87719    597.294        0.3012        -0.603      42
  17  -671.92673    586.935         0.458        -0.166      70
  18  -671.96039    586.935        0.4992        -0.185      50
  19  -671.97033     575.27        0.5004         0.217      23
  20  -672.09864    570.481        0.2106         0.133      27
  21   -672.1534    569.547        0.2058        -0.012      31
  22  -672.18453    566.228        0.3872        -0.176      29
  23   -672.2188    566.298        0.3148         -0.29      39
  24  -672.23239    559.353        0.3365         0.029      40
  25  -672.24613    558.797        0.1403        -0.016      22
  26   -672.2537    560.651        0.1402        -0.134      37
  27  -672.25859    556.867        0.1894        -0.136      25
  28  -672.25882    555.016        0.1536         0.241      20
  29  -672.26303    557.354        0.0615         -0.07      22
  30  -672.26426    555.757        0.0978         0.081      19
  31  -672.26493    555.818        0.0783        -0.004      16
  32  -672.26526    556.405        0.0414        -0.022      14
  33  -672.26552    555.846        0.0195          0.03      13

VASP's OSZICAR for S28, on the final 3×3×3 k-mesh:
       N       E                     dE             d eps       ncg     rms          rms(c)
DAV:   1     0.705929176999E+04    0.70593E+04   -0.14297E+05 16670   0.357E+03
DAV:   2     0.173815357323E+04   -0.53211E+04   -0.47598E+04 13420   0.144E+03
DAV:   3    -0.255579341275E+03   -0.19937E+04   -0.17327E+04 17890   0.500E+02
DAV:   4    -0.731351293619E+03   -0.47577E+03   -0.44718E+03 17710   0.263E+02
DAV:   5    -0.777966192056E+03   -0.46615E+02   -0.46076E+02 20620   0.102E+02
DAV:   6    -0.781203369029E+03   -0.32372E+01   -0.32233E+01 23230   0.249E+01    0.401E+01
DAV:   7    -0.671193696630E+03    0.11001E+03   -0.20911E+01 15900   0.323E+01    0.374E+01
DAV:   8    -0.673992701062E+03   -0.27990E+01   -0.16932E+01 20730   0.136E+01    0.467E+01
DAV:   9    -0.669663036947E+03    0.43297E+01   -0.32022E+01 20780   0.362E+01    0.259E+01
DAV:  10    -0.669853812354E+03   -0.19078E+00   -0.79626E+00 16750   0.126E+01    0.173E+01
DAV:  11    -0.670294188583E+03   -0.44038E+00   -0.18215E+00 20810   0.564E+00    0.128E+01
DAV:  12    -0.671280921197E+03   -0.98673E+00   -0.47627E-01 20310   0.460E+00    0.998E+00
DAV:  13    -0.671695251261E+03   -0.41433E+00   -0.10591E+00 18600   0.892E+00    0.479E+00
DAV:  14    -0.672233392151E+03   -0.53814E+00   -0.61866E-01 20450   0.536E+00    0.327E+00
DAV:  15    -0.672322918315E+03   -0.89526E-01   -0.12516E-01 19560   0.226E+00    0.259E+00
DAV:  16    -0.672315542263E+03    0.73761E-02   -0.47510E-02 21090   0.148E+00    0.209E+00
DAV:  17    -0.672295887483E+03    0.19655E-01   -0.27082E-02 21010   0.133E+00    0.162E+00
DAV:  18    -0.672276906108E+03    0.18981E-01   -0.26032E-02 21160   0.133E+00    0.122E+00
DAV:  19    -0.672268911807E+03    0.79943E-02   -0.18562E-02 21550   0.837E-01    0.100E+00
DAV:  20    -0.672261663275E+03    0.72485E-02   -0.67849E-03 21940   0.785E-01    0.795E-01
DAV:  21    -0.672254278527E+03    0.73847E-02   -0.12445E-02 21370   0.117E+00    0.503E-01
DAV:  22    -0.672254430929E+03   -0.15240E-03   -0.14490E-02 21490   0.683E-01    0.371E-01
DAV:  23    -0.672255186646E+03   -0.75572E-03   -0.47345E-03 21250   0.418E-01    0.282E-01
DAV:  24    -0.672256872303E+03   -0.16857E-02   -0.31671E-03 22060   0.522E-01    0.177E-01
DAV:  25    -0.672258992660E+03   -0.21204E-02   -0.34291E-03 19790   0.370E-01    0.122E-01
DAV:  26    -0.672260389880E+03   -0.13972E-02   -0.21477E-03 20470   0.203E-01    0.114E-01
DAV:  27    -0.672261254962E+03   -0.86508E-03   -0.65373E-04 18000   0.107E-01    0.109E-01
DAV:  28    -0.672262379933E+03   -0.11250E-02   -0.28159E-04 16420   0.110E-01    0.100E-01
DAV:  29    -0.672263806021E+03   -0.14261E-02   -0.54252E-04 21040   0.150E-01    0.901E-02
DAV:  30    -0.672264926118E+03   -0.11201E-02   -0.52738E-04 18370   0.147E-01    0.749E-02
DAV:  31    -0.672266229633E+03   -0.13035E-02   -0.90246E-04 20190   0.216E-01    0.555E-02
DAV:  32    -0.672266962488E+03   -0.73286E-03   -0.95342E-04 21070   0.198E-01    0.474E-02
DAV:  33    -0.672267549769E+03   -0.58728E-03   -0.59858E-04 20420   0.140E-01    0.487E-02
DAV:  34    -0.672267740178E+03   -0.19041E-03   -0.45580E-04 14540   0.580E-02    0.485E-02
DAV:  35    -0.672268010913E+03   -0.27074E-03   -0.12540E-04 13390   0.675E-02    0.471E-02
DAV:  36    -0.672268220682E+03   -0.20977E-03   -0.17520E-04 17060   0.740E-02    0.423E-02
DAV:  37    -0.672268356452E+03   -0.13577E-03   -0.11676E-04 14580   0.494E-02    0.378E-02
DAV:  38    -0.672268499435E+03   -0.14298E-03   -0.79668E-05 11870   0.576E-02    0.300E-02
DAV:  39    -0.672268631129E+03   -0.13169E-03   -0.12626E-04 16120   0.573E-02    0.250E-02
DAV:  40    -0.672268799955E+03   -0.16883E-03   -0.18374E-04 15310   0.770E-02    0.194E-02
DAV:  41    -0.672268950777E+03   -0.15082E-03   -0.27278E-04 18290   0.833E-02    0.168E-02
DAV:  42    -0.672269059416E+03   -0.10864E-03   -0.20877E-04 15320   0.701E-02    0.167E-02
DAV:  43    -0.672269142157E+03   -0.82741E-04   -0.23177E-04 13960   0.577E-02    0.185E-02
DAV:  44    -0.672269168043E+03   -0.25886E-04   -0.65859E-05 12930   0.332E-02    0.176E-02
DAV:  45    -0.672269184643E+03   -0.16600E-04   -0.21829E-05  9780   0.194E-02    0.148E-02
DAV:  46    -0.672269210813E+03   -0.26170E-04   -0.32352E-05 10770   0.338E-02    0.112E-02
DAV:  47    -0.672269226831E+03   -0.16018E-04   -0.35741E-05 12370   0.264E-02    0.889E-03
DAV:  48    -0.672269241860E+03   -0.15029E-04   -0.24676E-05 10000   0.262E-02    0.779E-03
DAV:  49    -0.672269250320E+03   -0.84600E-05   -0.20201E-05 10990   0.203E-02
   1 F= -.67226925E+03 E0= -.67226925E+03  d E =-.600437E-45  mag=    15.0000

S30, as DFT relaxed it:
P1; a 6.881, b 8.451, c 10.851, α 74.1, β 89.6, γ 87.2
Np 0.008 0.041 0.941
Np 0.302 0.060 0.580
Np 0.742 0.356 0.575
Np 0.658 0.660 0.849
Np 0.787 0.349 0.168
Ge 0.267 0.489 0.306
Ge 0.753 0.885 0.475
Ge 0.188 0.508 0.740
Ge 0.488 0.893 0.118
F 0.625 0.506 0.709
F 0.076 0.967 0.494
F 0.803 0.787 0.650
F 0.456 0.241 0.655
F 0.825 0.202 0.779
F 0.678 0.088 0.530
F 0.340 0.260 0.394
F 0.490 0.770 0.995
F 0.844 0.860 0.869
F 0.918 0.559 0.530
F 0.657 0.387 0.975
F 0.707 0.007 0.037
F 0.064 0.249 0.578
F 0.488 0.881 0.741
F 0.343 0.571 0.864
F 0.841 0.354 0.369
F 0.817 0.602 0.057
F 0.467 0.864 0.506
F 0.119 0.404 0.194
F 0.967 0.545 0.838
F 0.155 0.985 0.768
F 0.991 0.190 0.085
F 0.494 0.472 0.203
F 0.087 0.836 0.091
F 0.337 0.054 0.002
F 0.537 0.513 0.450
F 0.649 0.130 0.249
F 0.172 0.290 0.837
Np has 7 to 9 F at 2.08–2.50 Å; Ge has 3 F at 1.86–2.01 Å.

The relaxation of S30 on the coarser k-mesh, printed by the script:
step   energy/eV  volume/Å³  force/(eV/Å)  pressure/GPa  cycles
   1  -670.95803    696.539        0.6047         -2.72      88
   2  -671.10019    682.696        0.5862        -2.298      65
   3  -671.38043    666.041        0.4424        -1.864      38
   4  -671.53911    648.375        0.2885        -1.323      36
   5  -671.63609     631.53        0.1621        -0.574      30
   6  -671.67869    619.159        0.1708        -0.133      40
   7  -671.69021    608.697        0.2028         0.504      30
   8  -671.70457    605.087        0.2829         0.356      34
   9  -671.74565    603.667        0.2757         0.327      64
  10  -671.76159    601.546        0.3007         0.269      45
  11  -671.78873     605.79        0.3587        -0.048      35
  12  -671.79572     605.79        0.3586        -0.031      61
  13  -671.78577    617.983        0.3484        -0.454      29
  14  -671.86569    605.393        0.2161         0.019      30
  15  -671.89194    607.733        0.2043        -0.071      26
  16  -671.89882    604.718        0.1918        -0.108      25
  17  -671.90407    605.908        0.0663        -0.022      22
  18  -671.90533    606.233        0.0398         0.038      20

VASP's OSZICAR for S30, on the final 4×3×3 k-mesh:
DAV:   2     0.167636924725E+04   -0.52240E+04   -0.46678E+04 18510   0.140E+03
DAV:   3    -0.271006161664E+03   -0.19474E+04   -0.16893E+04 24480   0.489E+02
DAV:   4    -0.734091252974E+03   -0.46309E+03   -0.43813E+03 24120   0.256E+02
DAV:   5    -0.778301934972E+03   -0.44211E+02   -0.43757E+02 28020   0.988E+01
DAV:   6    -0.781353596584E+03   -0.30517E+01   -0.30401E+01 31610   0.241E+01    0.405E+01
DAV:   7    -0.671043261477E+03    0.11031E+03   -0.20829E+01 21570   0.326E+01    0.389E+01
DAV:   8    -0.674163041198E+03   -0.31198E+01   -0.16196E+01 27020   0.145E+01    0.474E+01
DAV:   9    -0.670941725756E+03    0.32213E+01   -0.32214E+01 28640   0.381E+01    0.338E+01
DAV:  10    -0.669596034694E+03    0.13457E+01   -0.51442E+00 22910   0.148E+01    0.222E+01
DAV:  11    -0.669487986167E+03    0.10805E+00   -0.28278E+00 24630   0.733E+00    0.163E+01
DAV:  12    -0.670050266298E+03   -0.56228E+00   -0.16721E+00 25350   0.487E+00    0.133E+01
DAV:  13    -0.671015552737E+03   -0.96529E+00   -0.49622E+00 27310   0.764E+00    0.130E+01
DAV:  14    -0.671117923814E+03   -0.10237E+00   -0.73630E-01 27010   0.410E+00    0.112E+01
DAV:  15    -0.670966248217E+03    0.15168E+00   -0.53658E+00 27520   0.551E+00    0.470E+00
DAV:  16    -0.671180844953E+03   -0.21460E+00   -0.23945E-01 25710   0.222E+00    0.421E+00
DAV:  17    -0.671510930936E+03   -0.33009E+00   -0.11515E-01 29770   0.181E+00    0.298E+00
DAV:  18    -0.671695077053E+03   -0.18415E+00   -0.14081E-01 29700   0.224E+00    0.177E+00
DAV:  19    -0.671756868825E+03   -0.61792E-01   -0.58108E-02 27430   0.210E+00    0.110E+00
DAV:  20    -0.671797189872E+03   -0.40321E-01   -0.41861E-02 29500   0.101E+00    0.781E-01
DAV:  21    -0.671827715479E+03   -0.30526E-01   -0.27541E-02 28510   0.808E-01    0.528E-01
DAV:  22    -0.671844755564E+03   -0.17040E-01   -0.97253E-03 28780   0.500E-01    0.380E-01
DAV:  23    -0.671856012577E+03   -0.11257E-01   -0.52241E-03 27830   0.444E-01    0.295E-01
DAV:  24    -0.671863930860E+03   -0.79183E-02   -0.34881E-03 28040   0.288E-01    0.255E-01
DAV:  25    -0.671871440594E+03   -0.75097E-02   -0.25463E-03 28560   0.293E-01    0.215E-01
DAV:  26    -0.671879227028E+03   -0.77864E-02   -0.35442E-03 29370   0.322E-01    0.180E-01
DAV:  27    -0.671886510977E+03   -0.72839E-02   -0.45342E-03 28950   0.405E-01    0.146E-01
DAV:  28    -0.671891394551E+03   -0.48836E-02   -0.40942E-03 28670   0.338E-01    0.125E-01
DAV:  29    -0.671894106899E+03   -0.27123E-02   -0.22346E-03 27400   0.253E-01    0.103E-01
DAV:  30    -0.671896705456E+03   -0.25986E-02   -0.24853E-03 27630   0.309E-01    0.870E-02
DAV:  31    -0.671897545601E+03   -0.84015E-03   -0.12401E-03 23560   0.143E-01    0.728E-02
DAV:  32    -0.671898399130E+03   -0.85353E-03   -0.53760E-04 21470   0.125E-01    0.651E-02
DAV:  33    -0.671899127449E+03   -0.72832E-03   -0.52283E-04 26000   0.127E-01    0.531E-02
DAV:  34    -0.671899664741E+03   -0.53729E-03   -0.37456E-04 21610   0.979E-02    0.453E-02
DAV:  35    -0.671900270641E+03   -0.60590E-03   -0.49962E-04 22670   0.135E-01    0.369E-02
DAV:  36    -0.671900660752E+03   -0.39011E-03   -0.53162E-04 24300   0.122E-01    0.318E-02
DAV:  37    -0.671900909844E+03   -0.24909E-03   -0.31421E-04 21270   0.879E-02    0.263E-02
DAV:  38    -0.671901058744E+03   -0.14890E-03   -0.15884E-04 17260   0.662E-02    0.233E-02
DAV:  39    -0.671901166753E+03   -0.10801E-03   -0.11144E-04 17270   0.504E-02    0.204E-02
DAV:  40    -0.671901259913E+03   -0.93160E-04   -0.70805E-05 15380   0.510E-02    0.190E-02
DAV:  41    -0.671901310209E+03   -0.50296E-04   -0.49172E-05 16130   0.331E-02    0.176E-02
DAV:  42    -0.671901378713E+03   -0.68504E-04   -0.38642E-05 14380   0.426E-02    0.164E-02
DAV:  43    -0.671901477146E+03   -0.98433E-04   -0.88332E-05 18380   0.598E-02    0.147E-02
DAV:  44    -0.671901556073E+03   -0.78927E-04   -0.93824E-05 18280   0.560E-02    0.135E-02
DAV:  45    -0.671901616655E+03   -0.60582E-04   -0.70996E-05 17230   0.465E-02    0.125E-02
DAV:  46    -0.671901680508E+03   -0.63853E-04   -0.87948E-05 16140   0.579E-02    0.117E-02
DAV:  47    -0.671901721241E+03   -0.40733E-04   -0.82130E-05 17780   0.394E-02    0.108E-02
DAV:  48    -0.671901752895E+03   -0.31654E-04   -0.45635E-05 14340   0.324E-02    0.102E-02
DAV:  49    -0.671901772483E+03   -0.19589E-04   -0.25504E-05 15490   0.240E-02    0.951E-03
DAV:  50    -0.671901798168E+03   -0.25684E-04   -0.19919E-05 12690   0.280E-02    0.885E-03
DAV:  51    -0.671901827186E+03   -0.29018E-04   -0.36527E-05 16270   0.370E-02    0.887E-03
DAV:  52    -0.671901847163E+03   -0.19977E-04   -0.25819E-05 14890   0.267E-02    0.865E-03
DAV:  53    -0.671901859964E+03   -0.12801E-04   -0.12939E-05 11770   0.189E-02    0.818E-03
DAV:  54    -0.671901879944E+03   -0.19980E-04   -0.18131E-05 13050   0.282E-02    0.789E-03
DAV:  55    -0.671901913720E+03   -0.33776E-04   -0.65666E-05 17360   0.454E-02    0.741E-03
DAV:  56    -0.671901934864E+03   -0.21144E-04   -0.43750E-05 15920   0.326E-02    0.688E-03
DAV:  57    -0.671901956132E+03   -0.21268E-04   -0.39352E-05 14680   0.363E-02    0.681E-03
DAV:  58    -0.671901971505E+03   -0.15373E-04   -0.31728E-05 16040   0.274E-02    0.574E-03
DAV:  59    -0.671901982863E+03   -0.11358E-04   -0.20241E-05 12610   0.247E-02    0.594E-03
DAV:  60    -0.671901990089E+03   -0.72266E-05   -0.14216E-05 13550   0.178E-02
   1 F= -.67190199E+03 E0= -.67190199E+03  d E =-.586529E-41  mag=    15.0000

NpF4, as DFT relaxed it:
C2/c; a 12.642, b 10.793, c 8.305, α 90.0, β 126.9, γ 90.0
Np 4e 0.000 0.215 0.250
Np 8f 0.794 0.428 0.668
F 4c 0.250 0.750 0.500
F 4e 0.000 0.601 0.250
F 8f 0.107 0.294 0.573
F 8f 0.618 0.554 0.453
F 8f 0.211 0.532 0.607
F 8f 0.877 0.623 0.708
F 8f 0.878 0.848 0.851
Np has 8 F at 2.21–2.32 Å.

The relaxation of NpF4 on the coarser k-mesh, printed by the script:
step   energy/eV  volume/Å³  force/(eV/Å)  pressure/GPa  cycles
   1  -685.03888    466.346        0.3575        -3.036      93
   2  -685.18552    452.174        0.1129         0.272      36
   3  -685.18867    453.044        0.0205         0.005      28

VASP's OSZICAR for NpF4, on the final 4×3×3 k-mesh:
       N       E                     dE             d eps       ncg     rms          rms(c)
DAV:   1     0.471626608261E+04    0.47163E+04   -0.12279E+05 10304   0.186E+03
DAV:   2     0.573765257771E+03   -0.41425E+04   -0.37334E+04 11552   0.899E+02
DAV:   3    -0.599594339949E+03   -0.11734E+04   -0.95942E+03 16096   0.367E+02
DAV:   4    -0.766265563855E+03   -0.16667E+03   -0.16271E+03 14752   0.149E+02
DAV:   5    -0.775241213319E+03   -0.89756E+01   -0.89276E+01 17664   0.417E+01
DAV:   6    -0.775916585187E+03   -0.67537E+00   -0.67413E+00 19912   0.776E+00    0.351E+01
DAV:   7    -0.679554021027E+03    0.96363E+02   -0.18856E+01 11896   0.242E+01    0.251E+01
DAV:   8    -0.682927599490E+03   -0.33736E+01   -0.44977E+01 15528   0.316E+01    0.143E+01
DAV:   9    -0.683717511632E+03   -0.78991E+00   -0.40294E+00 12696   0.112E+01    0.129E+01
DAV:  10    -0.684407327326E+03   -0.68982E+00   -0.97237E-01 17008   0.449E+00    0.797E+00
DAV:  11    -0.684930063349E+03   -0.52274E+00   -0.47848E-01 14648   0.490E+00    0.290E+00
DAV:  12    -0.685125026343E+03   -0.19496E+00   -0.40444E-01 15904   0.320E+00    0.106E+00
DAV:  13    -0.685144580241E+03   -0.19554E-01   -0.48997E-02 13312   0.109E+00    0.757E-01
DAV:  14    -0.685167660793E+03   -0.23081E-01   -0.24742E-02 17688   0.873E-01    0.431E-01
DAV:  15    -0.685174982980E+03   -0.73222E-02   -0.77626E-03 14896   0.356E-01    0.282E-01
DAV:  16    -0.685178909616E+03   -0.39266E-02   -0.31701E-03 17408   0.280E-01    0.158E-01
DAV:  17    -0.685180153863E+03   -0.12442E-02   -0.99861E-04 15576   0.156E-01    0.120E-01
DAV:  18    -0.685180999804E+03   -0.84594E-03   -0.43040E-04 16504   0.933E-02    0.950E-02
DAV:  19    -0.685181859918E+03   -0.86011E-03   -0.44139E-04 13008   0.923E-02    0.729E-02
DAV:  20    -0.685182515567E+03   -0.65565E-03   -0.41082E-04 14888   0.905E-02    0.630E-02
DAV:  21    -0.685182917945E+03   -0.40238E-03   -0.22066E-04 12416   0.678E-02    0.555E-02
DAV:  22    -0.685183597590E+03   -0.67965E-03   -0.52719E-04 12424   0.120E-01    0.449E-02
DAV:  23    -0.685184121051E+03   -0.52346E-03   -0.63344E-04 16072   0.125E-01    0.381E-02
DAV:  24    -0.685184389680E+03   -0.26863E-03   -0.27346E-04 13240   0.755E-02    0.351E-02
DAV:  25    -0.685184648279E+03   -0.25860E-03   -0.14712E-04 10480   0.733E-02    0.312E-02
DAV:  26    -0.685184789756E+03   -0.14148E-03   -0.10192E-04 12632   0.453E-02    0.307E-02
DAV:  27    -0.685184929626E+03   -0.13987E-03   -0.40314E-05  8440   0.394E-02    0.297E-02
DAV:  28    -0.685185237094E+03   -0.30747E-03   -0.21528E-04 12344   0.891E-02    0.285E-02
DAV:  29    -0.685185439579E+03   -0.20248E-03   -0.17880E-04 13704   0.658E-02    0.277E-02
DAV:  30    -0.685185804192E+03   -0.36461E-03   -0.36533E-04 11144   0.117E-01    0.263E-02
DAV:  31    -0.685186141294E+03   -0.33710E-03   -0.47417E-04 15320   0.117E-01    0.253E-02
DAV:  32    -0.685186343468E+03   -0.20217E-03   -0.23020E-04 12456   0.730E-02    0.247E-02
DAV:  33    -0.685186415173E+03   -0.71705E-04   -0.43508E-05  9160   0.315E-02    0.244E-02
DAV:  34    -0.685186556704E+03   -0.14153E-03   -0.63492E-05  8016   0.467E-02    0.236E-02
DAV:  35    -0.685186948229E+03   -0.39152E-03   -0.59588E-04 14024   0.142E-01    0.238E-02
DAV:  36    -0.685187013368E+03   -0.65139E-04   -0.14030E-04 11944   0.395E-02    0.233E-02
DAV:  37    -0.685187025650E+03   -0.12282E-04   -0.25390E-05  7416   0.187E-02    0.232E-02
DAV:  38    -0.685187506560E+03   -0.48091E-03   -0.10215E-03 13168   0.188E-01    0.256E-02
DAV:  39    -0.685188085412E+03   -0.57885E-03   -0.22688E-03 15488   0.276E-01    0.340E-02
DAV:  40    -0.685188236986E+03   -0.15157E-03   -0.52894E-04 14032   0.102E-01    0.307E-02
DAV:  41    -0.685188420631E+03   -0.18364E-03   -0.53356E-04 11784   0.864E-02    0.334E-02
DAV:  42    -0.685188613761E+03   -0.19313E-03   -0.54702E-04 12952   0.129E-01    0.345E-02
DAV:  43    -0.685188637465E+03   -0.23704E-04   -0.13519E-04  9712   0.371E-02    0.290E-02
DAV:  44    -0.685188811518E+03   -0.17405E-03   -0.75601E-04 13104   0.167E-01    0.307E-02
DAV:  45    -0.685188764668E+03    0.46850E-04   -0.16581E-04 10336   0.854E-02    0.180E-02
DAV:  46    -0.685188909680E+03   -0.14501E-03   -0.78128E-04 12328   0.171E-01    0.164E-02
DAV:  47    -0.685188955999E+03   -0.46319E-04   -0.42744E-04 14264   0.115E-01    0.112E-02
DAV:  48    -0.685188977538E+03   -0.21539E-04   -0.19237E-04  9584   0.364E-02    0.753E-03
DAV:  49    -0.685188990968E+03   -0.13431E-04   -0.14107E-04 10200   0.730E-02    0.838E-03
DAV:  50    -0.685188987087E+03    0.38810E-05   -0.40078E-05  8128   0.455E-02
   1 F= -.68518899E+03 E0= -.68518899E+03  d E =-.829681E-13  mag=    18.0000

NpF3, as DFT relaxed it:
P-3c1; a 7.077, b 7.077, c 7.253, α 90.0, β 90.0, γ 120.0
Np 6f 0.657 0.000 0.750
F 12g 0.370 0.058 0.581
F 4d 0.333 0.667 0.675
F 2a 0.000 0.000 0.750
Np has 9 F at 2.39–2.57 Å.

The relaxation of NpF3 on the coarser k-mesh, printed by the script:
step   energy/eV  volume/Å³  force/(eV/Å)  pressure/GPa  cycles
   1  -649.04423     314.38        0.1221         0.202      28
   2  -649.08444    314.483        0.0879         0.022      16
   3  -649.09667    314.622        0.0143         0.028      12

VASP's OSZICAR for NpF3, on the final 4×4×3 k-mesh:
       N       E                     dE             d eps       ncg     rms          rms(c)
DAV:   1     0.375549063708E+04    0.37555E+04   -0.10088E+05  5652   0.195E+03
DAV:   2     0.402232458109E+03   -0.33533E+04   -0.30400E+04  6292   0.864E+02
DAV:   3    -0.553306562843E+03   -0.95554E+03   -0.76624E+03  8446   0.363E+02
DAV:   4    -0.701624800808E+03   -0.14832E+03   -0.14467E+03  8032   0.150E+02
DAV:   5    -0.710524593615E+03   -0.88998E+01   -0.88433E+01 10080   0.428E+01
DAV:   6    -0.711155734578E+03   -0.63114E+00   -0.62935E+00 11064   0.813E+00    0.353E+01
DAV:   7    -0.645550142177E+03    0.65606E+02   -0.14424E+01  7064   0.225E+01    0.228E+01
DAV:   8    -0.647744939068E+03   -0.21948E+01   -0.19474E+01  7472   0.219E+01    0.108E+01
DAV:   9    -0.647981602388E+03   -0.23666E+00   -0.21337E+00  8312   0.712E+00    0.889E+00
DAV:  10    -0.648692849753E+03   -0.71125E+00   -0.30687E+00  8888   0.712E+00    0.390E+00
DAV:  11    -0.648956833810E+03   -0.26398E+00   -0.49822E-01  9720   0.278E+00    0.247E+00
DAV:  12    -0.649029989728E+03   -0.73156E-01   -0.52616E-01  7728   0.348E+00    0.963E-01
DAV:  13    -0.649057347685E+03   -0.27358E-01   -0.84049E-02  8464   0.127E+00    0.719E-01
DAV:  14    -0.649078139050E+03   -0.20791E-01   -0.20694E-02 10504   0.595E-01    0.506E-01
DAV:  15    -0.649093427553E+03   -0.15289E-01   -0.70990E-03 10480   0.430E-01    0.319E-01
DAV:  16    -0.649100271647E+03   -0.68441E-02   -0.39720E-03 10320   0.398E-01    0.163E-01
DAV:  17    -0.649101661493E+03   -0.13898E-02   -0.16039E-03  8928   0.201E-01    0.860E-02
DAV:  18    -0.649101993372E+03   -0.33188E-03   -0.50150E-04  8584   0.965E-02    0.602E-02
DAV:  19    -0.649102168171E+03   -0.17480E-03   -0.13030E-04  7464   0.531E-02    0.413E-02
DAV:  20    -0.649102290894E+03   -0.12272E-03   -0.55654E-05  6312   0.402E-02    0.343E-02
DAV:  21    -0.649102442660E+03   -0.15177E-03   -0.39829E-05  6208   0.417E-02    0.296E-02
DAV:  22    -0.649102592537E+03   -0.14988E-03   -0.49499E-05  6040   0.453E-02    0.265E-02
DAV:  23    -0.649102875362E+03   -0.28282E-03   -0.18361E-04  7392   0.105E-01    0.197E-02
DAV:  24    -0.649103067811E+03   -0.19245E-03   -0.31864E-04  8000   0.118E-01    0.132E-02
DAV:  25    -0.649103140902E+03   -0.73091E-04   -0.23087E-04  7448   0.102E-01    0.705E-03
DAV:  26    -0.649103148436E+03   -0.75345E-05   -0.55345E-05  5232   0.312E-02    0.522E-03
DAV:  27    -0.649103150827E+03   -0.23906E-05   -0.13919E-05  4216   0.160E-02
   1 F= -.64910315E+03 E0= -.64910315E+03  d E =-.276949E-45  mag=    24.0000

Ge5F12, as DFT relaxed it:
P21/c; a 8.316, b 7.555, c 7.661, α 90.0, β 93.8, γ 90.0
Ge 4e 0.299 0.561 0.882
Ge 2b 0.500 0.000 0.000
Ge 4e 0.100 0.137 0.828
F 4e 0.164 0.061 0.618
F 4e 0.453 0.865 0.816
F 4e 0.360 0.166 0.911
F 4e 0.125 0.788 0.340
F 4e 0.151 0.120 0.266
F 4e 0.334 0.897 0.111
Ge has 2 to 6 F at 1.76–2.14 Å (uncounted ones from 2.23).

The relaxation of Ge5F12 on the coarser k-mesh, printed by the script:
step   energy/eV  volume/Å³  force/(eV/Å)  pressure/GPa  cycles
   1  -281.07623    526.595        0.1532        -0.936      12
   2  -281.15786    516.133        0.1626        -0.541      14
   3  -281.25878    499.403        0.1213        -0.348      13
   4  -281.31212    481.913        0.1034         0.066      17
   5  -281.31448    478.517        0.0481         0.058      13
   6  -281.31913    480.701        0.0304         0.086      12
   7  -281.31482    484.987        0.0397        -0.115      14
   8  -281.31978    482.425        0.0114        -0.164      13
   9  -281.32034    480.242        0.0184         0.039      12

VASP's OSZICAR for Ge5F12, on the final 3×3×3 k-mesh:
       N       E                     dE             d eps       ncg     rms          rms(c)
DAV:   1    -0.281299859163E+03   -0.28130E+03   -0.59112E+00  5152   0.243E+01    0.214E+00
DAV:   2    -0.281319540518E+03   -0.19681E-01   -0.10199E+00  6000   0.973E+00    0.272E+00
DAV:   3    -0.281327324761E+03   -0.77842E-02   -0.10014E-01  5768   0.219E+00    0.241E+00
DAV:   4    -0.281319344147E+03    0.79806E-02   -0.68991E-02  5304   0.570E+00    0.110E+00
DAV:   5    -0.281319856603E+03   -0.51246E-03   -0.23090E-02  5816   0.202E+00    0.366E-01
DAV:   6    -0.281318441198E+03    0.14154E-02   -0.41287E-03  6032   0.131E+00    0.208E-01
DAV:   7    -0.281318171537E+03    0.26966E-03   -0.23383E-03  6960   0.713E-01    0.170E-01
DAV:   8    -0.281318245147E+03   -0.73610E-04   -0.17546E-03  6592   0.257E-01    0.105E-01
DAV:   9    -0.281318246810E+03   -0.16625E-05   -0.25955E-04  5232   0.128E-01    0.747E-02
DAV:  10    -0.281318202489E+03    0.44320E-04   -0.30668E-05  3000   0.142E-01    0.371E-02
DAV:  11    -0.281318192691E+03    0.97981E-05   -0.15517E-05  2896   0.757E-02
   1 F= -.28131819E+03 E0= -.28131819E+03  d E =-.227981E-32

Ge3F8, as DFT relaxed it:
P21/c; a 4.858, b 5.052, c 12.600, α 90.0, β 112.0, γ 90.0
Ge 4e 0.626 0.910 0.668
Ge 2a 0.000 0.500 0.500
F 4e 0.219 0.805 0.557
F 4e 0.667 0.687 0.462
F 4e 0.015 0.556 0.361
F 4e 0.589 0.582 0.748
Ge has 3 or 6 F at 1.78–2.02 Å.

The relaxation of Ge3F8 on the coarser k-mesh, printed by the script:
step   energy/eV  volume/Å³  force/(eV/Å)  pressure/GPa  cycles
   1  -178.54709     310.89         0.167        -0.269      30
   2  -178.61077    304.711        0.1761        -0.773      13
   3  -178.68678    294.661        0.1812        -0.108      13
   4  -178.71319    286.336        0.1187         0.482      13
   5   -178.7004    280.812        0.0666          0.69      11
   6  -178.70546     280.61        0.0412          0.57      12
   7  -178.71446     282.98        0.0268          0.51      12
   8  -178.71615     282.98         0.029          0.27      29
   9  -178.71797    288.676        0.0229        -0.107      14
  10  -178.71948    286.915        0.0187        -0.007      12
  11  -178.72059    288.009        0.0081        -0.203      12
  12  -178.72086    286.763        0.0103        -0.087      12

VASP's OSZICAR for Ge3F8, on the final 5×5×2 k-mesh:
       N       E                     dE             d eps       ncg     rms          rms(c)
DAV:   1    -0.178710255511E+03   -0.17871E+03   -0.39180E+00  6236   0.243E+01    0.188E+00
DAV:   2    -0.178722202143E+03   -0.11947E-01   -0.61980E-01  7216   0.937E+00    0.278E+00
DAV:   3    -0.178728338567E+03   -0.61364E-02   -0.41591E-02  6930   0.163E+00    0.279E+00
DAV:   4    -0.178727832659E+03    0.50591E-03   -0.26147E-03  7080   0.943E-01    0.290E+00
DAV:   5    -0.178732722626E+03   -0.48900E-02   -0.58355E-02  6450   0.872E+00    0.249E+00
DAV:   6    -0.178751162952E+03   -0.18440E-01   -0.44293E-02  6720   0.476E+00    0.341E+00
DAV:   7    -0.178746252927E+03    0.49100E-02   -0.14025E-02  7104   0.171E+00    0.313E+00
DAV:   8    -0.178748025853E+03   -0.17729E-02   -0.17158E-03  7288   0.818E-01    0.325E+00
DAV:   9    -0.178742882630E+03    0.51432E-02   -0.24540E-03  6432   0.127E+00    0.293E+00
DAV:  10    -0.178737802708E+03    0.50799E-02   -0.18004E-03  6440   0.126E+00    0.261E+00
DAV:  11    -0.178735307537E+03    0.24952E-02   -0.10343E-03  6498   0.771E-01    0.243E+00
DAV:  12    -0.178735483273E+03   -0.17574E-03   -0.38629E-04  6936   0.155E-01    0.244E+00
DAV:  13    -0.178735756098E+03   -0.27283E-03   -0.12626E-05  3410   0.925E-02    0.246E+00
DAV:  14    -0.178733715948E+03    0.20402E-02   -0.38633E-04  6256   0.596E-01    0.234E+00
DAV:  15    -0.178730393433E+03    0.33225E-02   -0.16885E-03  6480   0.111E+00    0.213E+00
DAV:  16    -0.178727889640E+03    0.25038E-02   -0.14963E-03  6488   0.101E+00    0.200E+00
DAV:  17    -0.178727076149E+03    0.81349E-03   -0.58526E-04  7368   0.428E-01    0.199E+00
DAV:  18    -0.178726981403E+03    0.94746E-04   -0.25056E-04  6360   0.102E-01    0.202E+00
DAV:  19    -0.178726467958E+03    0.51344E-03   -0.82140E-05  5064   0.273E-01    0.196E+00
DAV:  20    -0.178722786632E+03    0.36813E-02   -0.68814E-03  6360   0.251E+00    0.147E+00
DAV:  21    -0.178722144387E+03    0.64224E-03   -0.18854E-03  6752   0.777E-01    0.136E+00
DAV:  22    -0.178721706798E+03    0.43759E-03   -0.64881E-04  6312   0.724E-01    0.108E+00
DAV:  23    -0.178721377318E+03    0.32948E-03   -0.86897E-04  6384   0.820E-01    0.697E-01
DAV:  24    -0.178721294799E+03    0.82519E-04   -0.72635E-04  7668   0.520E-01    0.482E-01
DAV:  25    -0.178721326369E+03   -0.31570E-04   -0.48749E-04  7880   0.218E-01    0.308E-01
DAV:  26    -0.178721346111E+03   -0.19743E-04   -0.13135E-04  6060   0.754E-02    0.259E-01
DAV:  27    -0.178721348008E+03   -0.18963E-05   -0.10191E-05  3000   0.322E-02
   1 F= -.17872135E+03 E0= -.17872135E+03  d E =-.138037E-17
